# More states and competing phases in DFT: Tl2GaRhF6

DFT here is VASP in r²SCAN+rVV10.

Tl3GaF6, as DFT relaxed it:
C2/c; a 10.176, b 5.907, c 11.955, α 90.0, β 107.0, γ 90.0
Tl 4e 0.500 0.252 0.750
Tl 8f 0.881 0.242 0.881
Ga 4c 0.750 0.250 0.500
F 8f 0.330 0.470 0.562
F 8f 0.102 0.695 0.565
F 8f 0.851 0.400 0.639
Tl has 6 or 7 F at 2.68–3.07 Å; Ga has 6 F at 1.90–1.91 Å.

The relaxation of Tl3GaF6 on the coarser k-mesh, printed by the script:
step   energy/eV  volume/Å³  force/(eV/Å)  pressure/GPa  cycles
   1  -418.75494    353.871        0.0539        -0.768      23
   2  -418.78292    346.833        0.0597         0.055      11
   3  -418.80781    344.922        0.0286        -0.024      18
   4  -418.82114    342.941        0.0284         0.064      16
   5   -418.8273    342.212        0.0222         0.159      11
   6  -418.83027    343.779         0.021        -0.098      22
   7  -418.83139    343.812        0.0238        -0.125      15
   8  -418.83171    343.166        0.0073         0.151      12
   9  -418.83187    343.643         0.002        -0.069      17

VASP's OSZICAR for Tl3GaF6, on the final 5×5×2 k-mesh:
       N       E                     dE             d eps       ncg     rms          rms(c)
DAV:   1    -0.418827391773E+03   -0.41883E+03   -0.34641E+00  5872   0.171E+01    0.149E+00
DAV:   2    -0.418830416834E+03   -0.30251E-02   -0.45413E-01  7816   0.510E+00    0.184E+00
DAV:   3    -0.418833418051E+03   -0.30012E-02   -0.35672E-02  8280   0.116E+00    0.182E+00
DAV:   4    -0.418833794210E+03   -0.37616E-03   -0.17635E-02  7552   0.112E+00    0.926E-01
DAV:   5    -0.418830001584E+03    0.37926E-02   -0.97248E-03  8456   0.650E-01    0.245E-01
DAV:   6    -0.418830124670E+03   -0.12309E-03   -0.26365E-03  7496   0.548E-01    0.117E-01
DAV:   7    -0.418830039919E+03    0.84751E-04   -0.11098E-03  7992   0.236E-01    0.111E-01
DAV:   8    -0.418829930661E+03    0.10926E-03   -0.40235E-04  7640   0.193E-01    0.497E-02
DAV:   9    -0.418829850875E+03    0.79786E-04   -0.10741E-04  7072   0.690E-02    0.131E-02
DAV:  10    -0.418829843604E+03    0.72706E-05   -0.17551E-05  5280   0.291E-02    0.107E-02
DAV:  11    -0.418829829390E+03    0.14214E-04   -0.44545E-06  4056   0.210E-02    0.226E-03
DAV:  12    -0.418829840696E+03   -0.11306E-04   -0.22769E-06  4000   0.175E-02    0.637E-03
DAV:  13    -0.418829828952E+03    0.11744E-04   -0.15669E-06  3984   0.921E-03    0.178E-03
DAV:  14    -0.418829830506E+03   -0.15535E-05   -0.11132E-06  3928   0.910E-03
   1 F= -.41882983E+03 E0= -.41882983E+03  d E =-.384462E-14

Tl2RhF5, as DFT relaxed it:
C2/c; a 13.496, b 6.087, c 7.525, α 90.0, β 121.2, γ 90.0
Tl 8f 0.666 0.506 0.978
Rh 4b 0.000 0.500 0.000
F 8f 0.549 0.295 0.623
F 8f 0.662 0.104 0.122
F 4e 0.000 0.620 0.250
Tl has 7 F at 2.63–3.03 Å; Rh has 6 F at 1.97–2.02 Å.

The relaxation of Tl2RhF5 on the coarser k-mesh, printed by the script:
step   energy/eV  volume/Å³  force/(eV/Å)  pressure/GPa  cycles
   1  -315.18393    273.961        0.0527        -1.345       9
   2  -315.21792    268.514        0.0485        -0.629      11
   3  -315.23572    265.139        0.0173        -0.148      11
   4  -315.23812    264.056        0.0184         0.059      11
   5  -315.23818    264.313        0.0023         0.013      12

VASP's OSZICAR for Tl2RhF5, on the final 4×4×4 k-mesh:
       N       E                     dE             d eps       ncg     rms          rms(c)
DAV:   1    -0.315304130812E+03   -0.31530E+03   -0.27760E+00  6369   0.157E+01    0.240E+00
DAV:   2    -0.315238348679E+03    0.65782E-01   -0.64910E-01  7224   0.101E+01    0.227E+00
DAV:   3    -0.315238874888E+03   -0.52621E-03   -0.68672E-02  8750   0.264E+00    0.124E+00
DAV:   4    -0.315239312258E+03   -0.43737E-03   -0.96742E-03  8736   0.881E-01    0.500E-01
DAV:   5    -0.315239549422E+03   -0.23716E-03   -0.13392E-03  8530   0.339E-01    0.189E-01
DAV:   6    -0.315239537806E+03    0.11616E-04   -0.34904E-04  8512   0.175E-01    0.548E-02
DAV:   7    -0.315239543693E+03   -0.58869E-05   -0.23131E-05  5130   0.553E-02    0.185E-02
DAV:   8    -0.315239546392E+03   -0.26990E-05   -0.41687E-06  2976   0.259E-02
   1 F= -.31523955E+03 E0= -.31523955E+03  d E =-.115014E-71

Tl2GaF5, as DFT relaxed it:
Cmcm; a 8.678, b 8.702, c 7.748, α 90.0, β 90.0, γ 90.0
Tl 8g 0.746 0.240 0.250
Ga 4a 0.000 0.000 0.500
F 8e 0.216 0.000 0.500
F 4c 0.500 0.474 0.250
F 8f 0.500 0.286 0.527
Tl has 10 F at 2.81–3.20 Å; Ga has 6 F at 1.87–1.95 Å.

The relaxation of Tl2GaF5 on the coarser k-mesh, printed by the script:
step   energy/eV  volume/Å³  force/(eV/Å)  pressure/GPa  cycles
   1  -299.66699     304.07        0.0748        -0.548      22
   2  -299.69057    298.018        0.0808        -0.031      15
   3  -299.72164    295.582        0.0557        -0.015      15
   4  -299.74102     294.23        0.0402        -0.028      17
   5  -299.74976    292.582         0.014        -0.018      14

VASP's OSZICAR for Tl2GaF5, on the final 4×4×3 k-mesh:
       N       E                     dE             d eps       ncg     rms          rms(c)
DAV:   1    -0.299750867898E+03   -0.29975E+03   -0.28178E+00  3416   0.170E+01    0.142E+00
DAV:   2    -0.299749269643E+03    0.15983E-02   -0.41727E-01  4792   0.544E+00    0.159E+00
DAV:   3    -0.299752257870E+03   -0.29882E-02   -0.51713E-02  5376   0.127E+00    0.160E+00
DAV:   4    -0.299753177719E+03   -0.91985E-03   -0.13649E-02  4648   0.903E-01    0.119E+00
DAV:   5    -0.299749382911E+03    0.37948E-02   -0.13847E-02  4760   0.633E-01    0.502E-01
DAV:   6    -0.299750120518E+03   -0.73761E-03   -0.40191E-03  4760   0.639E-01    0.230E-01
DAV:   7    -0.299750253805E+03   -0.13329E-03   -0.78884E-04  4984   0.156E-01    0.320E-01
DAV:   8    -0.299750270693E+03   -0.16887E-04   -0.41955E-04  4376   0.181E-01    0.308E-01
DAV:   9    -0.299750137820E+03    0.13287E-03   -0.10461E-04  4472   0.645E-02    0.236E-01
DAV:  10    -0.299750017052E+03    0.12077E-03   -0.32216E-05  3800   0.386E-02    0.180E-01
DAV:  11    -0.299749876041E+03    0.14101E-03   -0.37445E-05  3856   0.429E-02    0.111E-01
DAV:  12    -0.299749762818E+03    0.11322E-03   -0.13764E-05  3296   0.304E-02    0.438E-02
DAV:  13    -0.299749735949E+03    0.26869E-04   -0.43532E-06  2680   0.147E-02    0.263E-02
DAV:  14    -0.299749701472E+03    0.34477E-04   -0.27664E-06  2488   0.155E-02    0.295E-03
DAV:  15    -0.299749704548E+03   -0.30769E-05   -0.19591E-06  2392   0.110E-02
   1 F= -.29974970E+03 E0= -.29974970E+03  d E =-.184052E-15
